# The study of a defect in HSE06 for F1-1: Cs5K5Rb6Tl5Au6Cl18F9

Its self-consistent runs, the preliminary ones and those for corrections included. Energies and band edges depend on the cutoff and k-points, and different programs and functionals share no zero. A gap that is reported also takes in k-points off these meshes
| Program | Functional | Cutoff (eV) | Cell | Å³/atom | k-points | Energy (eV) | Band edges on its mesh (eV) | Pressure (GPa) | Largest force (eV/Å) |
| --- | --- | --- | --- | --- | --- | --- | --- | --- | --- |
| Our DFT code | r2scan+rvv10 | 500 | Cs5Rb6K5Tl5Au6Cl18F9 | 28.840 | 6 | −218873.59864 | 3.1886 6.5690 | −0.037 | 0.0377 |
| Our DFT code | r2scan+rvv10 | 500 | Cs5Rb6K5Tl5Au6Cl18F9 | 28.775 | 6 | −218873.60335 | 3.2143 6.5734 | −0.001 | 0.0045 |
| Our DFT code | r2scan+rvv10 | 500 | Cs5Rb6K5Tl5Au6Cl18F9 | 28.775 | 19 | −218873.60339 | 3.2275 6.5653 | −0.000 | 0.0045 |
| Our DFT code | r2scan (the frozen core as stored) | 500 | Cs5Rb6K5Tl5Au6Cl18F9 | 28.775 | 6 | −218947.54606 | 3.2290 6.6203 | 0.768 | 0.0190 |
| Our DFT code | r2scan (the frozen core as stored) | 500 | Cs5Rb6K5Tl5Au6Cl18F9 | 28.775 | 19 | −218947.54610 | 3.2421 6.6121 | 0.768 | 0.0190 |
| Our DFT code | r2scan (the frozen core as stored) | 500 | Cs5Rb6K5Tl5Au6Cl18F9 | 28.775 | 19 | −218947.54610 | 3.2421 6.6121 |  |  |
| Our DFT code | hse06 (the frozen core as stored) | 500 | Cs5Rb6K5Tl5Au6Cl18F9 | 28.775 | 3 | −218622.88320 | 2.8512 6.8268 |  |  |
| Our DFT code | r2scan (the frozen core as stored) | 500 | Cs5Rb6K5Tl5Au6Cl18F9 | 28.775 | 10 | −218947.54607 | 3.2462 6.6243 | 0.768 | 0.0190 |
| VASP | r2scan | 420 | Cs5Rb6K5Tl5Au6Cl18F9 | 28.775 | 10 | −1042.23633 |  | 0.436 | 0.1751 |
| VASP | r2scan+rvv10 | 420 | Cs5Rb6K5Tl5Au6Cl18F9 | 28.775 | 10 | −1027.49847 |  | −0.264 | 0.1716 |
| Our DFT code | r2scan | 500 | Cs5Rb6K5Tl5Au6Cl18F9 | 28.775 | 6 | −218947.59944 | 3.2311 6.6234 | 0.778 | 0.0164 |
| Our DFT code | r2scan | 500 | Cs5Rb6K5Tl5Au6Cl18F9 | 28.775 | 19 | −218947.59948 | 3.2442 6.6152 | 0.778 | 0.0165 |
| Our DFT code | r2scan | 500 | Cs5Rb6K5Tl5Au6Cl18F9 | 28.775 | 6 | −218947.59944 | 3.2311 6.6234 |  |  |

Its other runs
| Program | Run | Functional | Cutoff or basis | Atoms | k-mesh | Charge | Energy (eV) | Levels round the gap (eV) |
| --- | --- | --- | --- | --- | --- | --- | --- | --- |
| VASP | supercell | pbesol | 300 eV | 54 | one point |  | −192.51132 | −0.823 −0.680 2.334 2.579 |
| VASP | supercell | pbesol | 300 eV | 54 | one point | +2 | −191.17163 | −0.703 −0.576 −0.204 2.434 |
| VASP | supercell | pbesol | 300 eV | 54 | one point | +2 | −191.05523 | −0.820 −0.541 −0.400 2.227 |
| VASP | supercell | pbesol | 300 eV | 54 | one point | +2 | −191.20400 | −0.763 −0.729 −0.298 2.169 |
| VASP | supercell | pbesol | 300 eV | 54 | one point |  | −192.09518 | −0.790 −0.697 2.325 2.512 |
| VASP | supercell | pbesol | 300 eV | 54 | one point |  | −192.10358 | −0.796 −0.694 2.333 2.516 |
| VASP | supercell | pbesol | 300 eV | 54 | one point |  | −192.10216 | −0.799 −0.698 2.327 2.522 |
| VASP | supercell | pbesol | 300 eV | 54 | one point |  | −192.10460 | −0.798 −0.697 2.335 2.522 |
| VASP | supercell | pbesol | 300 eV | 54 | one point |  | −192.12019 | −0.806 −0.685 2.322 2.557 |
| VASP | supercell | pbesol | 300 eV | 54 | one point | +1 | −191.54029 | −0.769 −0.595 2.320 2.595; −0.761 −0.694 −0.502 2.349 |
| VASP | supercell | pbesol | 300 eV | 54 | one point | +1 | −191.53751 | −0.771 −0.600 2.313 2.587; −0.760 −0.699 −0.509 2.344 |
| VASP | supercell | r2scan+rvv10 | 420 eV | 54 | one point |  | −1027.55896 | −0.940 −0.768 2.652 2.808 |
| VASP | supercell | r2scan+rvv10 | 420 eV | 54 | one point |  | −1053.48871 | −0.853 −0.737 2.675 2.838 |
